# Tests for magnetic moments: NaLi6Cr8CuO28

The nominal charges in NaLi6Cr8CuO28 are Na +1, Li +1, Cr +6, Cu +1 and O -2.

Our DFT code, spin-polarised r²SCAN, polymorph F1 (state F1-1), seeded moments: parallel (some lines and columns)
Crystal: 44 atoms, lattice volume = 540.421 Å³
Starting moments: Σ|m| = 44 μB on 44 of 44 sites
SCF iter   1: F=-52289.921509 eV  dr2=7.62e1  M=0.000 μB ∫|m|=6.087 μB
SCF iter   2: F=-52320.469800 eV  dr2=2.77e1  M=1.760 μB ∫|m|=5.211 μB
SCF iter  19: F=-52343.693271 eV  dr2=6.73e-5  M=0.000 μB ∫|m|=0.052 μB
SCF iter  36: F=-52343.693386 eV  dr2=3.63e-10  M=0.000 μB ∫|m|=0.000 μB
SCF converged after 36 iterations
Magnetization: 0.0000 μB (163.0000 up, 163.0000 down)
Absolute magnetization: 0.0001 μB (∫|ρ↑−ρ↓|, with the PAW one-centre terms)
E sigma→0 (E₀):  -52343.693386 eV

Our DFT code, spin-polarised r²SCAN, polymorph F1 (state F1-1), seeded moments: opposed 1 (some lines and columns)
Crystal: 44 atoms, lattice volume = 540.421 Å³
Starting moments: Σ|m| = 44 μB on 44 of 44 sites
SCF iter   1: F=-52294.370281 eV  dr2=6.91e1  M=0.000 μB ∫|m|=11.128 μB
SCF iter   2: F=-52328.600124 eV  dr2=1.80e1  M=-0.000 μB ∫|m|=11.582 μB
SCF iter  20: F=-52343.693315 eV  dr2=4.52e-5  M=0.000 μB ∫|m|=0.048 μB
SCF iter  38: F=-52343.693386 eV  dr2=6.21e-11  M=0.000 μB ∫|m|=0.000 μB
SCF converged after 38 iterations
Magnetization: 0.0000 μB (163.0000 up, 163.0000 down)
Absolute magnetization: 0.0001 μB (∫|ρ↑−ρ↓|, with the PAW one-centre terms)
E sigma→0 (E₀):  -52343.693386 eV

Our DFT code, spin-polarised r²SCAN, polymorph F1 (state F1-1), seeded moments: opposed 2 (some lines and columns)
Crystal: 44 atoms, lattice volume = 540.421 Å³
Starting moments: Σ|m| = 44 μB on 44 of 44 sites
SCF iter   1: F=-52294.519417 eV  dr2=6.91e1  M=0.000 μB ∫|m|=10.104 μB
SCF iter   2: F=-52328.356785 eV  dr2=1.83e1  M=0.000 μB ∫|m|=10.733 μB
SCF iter  20: F=-52343.693273 eV  dr2=2.10e-5  M=0.000 μB ∫|m|=0.069 μB
SCF iter  38: F=-52343.693386 eV  dr2=1.50e-10  M=0.000 μB ∫|m|=0.000 μB
SCF converged after 38 iterations
Magnetization: 0.0000 μB (163.0000 up, 163.0000 down)
Absolute magnetization: 0.0001 μB (∫|ρ↑−ρ↓|, with the PAW one-centre terms)
E sigma→0 (E₀):  -52343.693386 eV

Our DFT code, spin-polarised r²SCAN, polymorph F3 (state F3-1), seeded moments: parallel (some lines and columns)
Crystal: 44 atoms, lattice volume = 544.486 Å³
Starting moments: Σ|m| = 44 μB on 44 of 44 sites
SCF iter   1: F=-52287.986254 eV  dr2=7.84e1  M=0.000 μB ∫|m|=6.045 μB
SCF iter   2: F=-52311.810858 eV  dr2=3.68e1  M=1.986 μB ∫|m|=5.292 μB
SCF iter  19: F=-52343.739335 eV  dr2=4.29e-4  M=0.000 μB ∫|m|=0.070 μB
SCF iter  36: F=-52343.739738 eV  dr2=3.59e-10  M=0.000 μB ∫|m|=0.000 μB
SCF converged after 36 iterations
Magnetization: 0.0000 μB (163.0000 up, 163.0000 down)
Absolute magnetization: 0.0001 μB (∫|ρ↑−ρ↓|, with the PAW one-centre terms)
E sigma→0 (E₀):  -52343.739738 eV

Our DFT code, spin-polarised r²SCAN, polymorph F3 (state F3-1), seeded moments: opposed 1 (some lines and columns)
Crystal: 44 atoms, lattice volume = 544.486 Å³
Starting moments: Σ|m| = 44 μB on 44 of 44 sites
SCF iter   1: F=-52292.879940 eV  dr2=7.07e1  M=0.000 μB ∫|m|=11.007 μB
SCF iter   2: F=-52322.930890 eV  dr2=2.38e1  M=0.000 μB ∫|m|=11.901 μB
SCF iter  20: F=-52343.739101 eV  dr2=5.47e-4  M=0.000 μB ∫|m|=0.123 μB
SCF iter  39: F=-52343.739738 eV  dr2=1.84e-10  M=0.000 μB ∫|m|=0.000 μB
SCF converged after 39 iterations
Magnetization: 0.0000 μB (163.0000 up, 163.0000 down)
Absolute magnetization: 0.0001 μB (∫|ρ↑−ρ↓|, with the PAW one-centre terms)
E sigma→0 (E₀):  -52343.739738 eV

Our DFT code, spin-polarised r²SCAN, polymorph F3 (state F3-1), seeded moments: opposed 2 (some lines and columns)
Crystal: 44 atoms, lattice volume = 544.486 Å³
Starting moments: Σ|m| = 44 μB on 44 of 44 sites
SCF iter   1: F=-52292.949965 eV  dr2=7.09e1  M=0.000 μB ∫|m|=9.971 μB
SCF iter   2: F=-52322.505148 eV  dr2=2.44e1  M=-0.000 μB ∫|m|=10.866 μB
SCF iter  20: F=-52343.739172 eV  dr2=5.18e-4  M=0.000 μB ∫|m|=0.108 μB
SCF iter  39: F=-52343.739738 eV  dr2=7.79e-11  M=0.000 μB ∫|m|=0.000 μB
SCF converged after 39 iterations
Magnetization: 0.0000 μB (163.0000 up, 163.0000 down)
Absolute magnetization: 0.0001 μB (∫|ρ↑−ρ↓|, with the PAW one-centre terms)
E sigma→0 (E₀):  -52343.739738 eV

Our DFT code, spin-polarised r²SCAN, polymorph S38, seeded moments: parallel (some lines and columns)
Crystal: 44 atoms, lattice volume = 538.180 Å³
Starting moments: Σ|m| = 44 μB on 44 of 44 sites
SCF iter   1: F=-52289.146401 eV  dr2=7.68e1  M=0.000 μB ∫|m|=6.037 μB
SCF iter   2: F=-52308.526481 eV  dr2=3.98e1  M=2.078 μB ∫|m|=5.431 μB
SCF iter  18: F=-52343.705665 eV  dr2=3.15e-4  M=0.000 μB ∫|m|=0.118 μB
SCF iter  35: F=-52343.706054 eV  dr2=3.15e-10  M=0.000 μB ∫|m|=0.000 μB
SCF converged after 35 iterations
Magnetization: 0.0000 μB (163.0000 up, 163.0000 down)
Absolute magnetization: 0.0001 μB (∫|ρ↑−ρ↓|, with the PAW one-centre terms)
E sigma→0 (E₀):  -52343.706054 eV

Our DFT code, spin-polarised r²SCAN, polymorph S38, seeded moments: opposed 1 (some lines and columns)
Crystal: 44 atoms, lattice volume = 538.180 Å³
Starting moments: Σ|m| = 44 μB on 44 of 44 sites
SCF iter   1: F=-52294.091101 eV  dr2=6.90e1  M=0.000 μB ∫|m|=10.800 μB
SCF iter   2: F=-52323.527584 eV  dr2=2.30e1  M=-0.000 μB ∫|m|=11.394 μB
SCF iter  19: F=-52343.705797 eV  dr2=3.36e-4  M=0.000 μB ∫|m|=0.037 μB
SCF iter  36: F=-52343.706054 eV  dr2=1.65e-10  M=0.000 μB ∫|m|=0.000 μB
SCF converged after 36 iterations
Magnetization: 0.0000 μB (163.0000 up, 163.0000 down)
Absolute magnetization: 0.0001 μB (∫|ρ↑−ρ↓|, with the PAW one-centre terms)
E sigma→0 (E₀):  -52343.706054 eV

Our DFT code, spin-polarised r²SCAN, polymorph S38, seeded moments: opposed 2 (some lines and columns)
Crystal: 44 atoms, lattice volume = 538.180 Å³
Starting moments: Σ|m| = 44 μB on 44 of 44 sites
SCF iter   1: F=-52293.174853 eV  dr2=7.05e1  M=0.000 μB ∫|m|=9.928 μB
SCF iter   2: F=-52322.818660 eV  dr2=2.41e1  M=-0.000 μB ∫|m|=10.174 μB
SCF iter  19: F=-52343.705857 eV  dr2=2.57e-4  M=0.000 μB ∫|m|=0.031 μB
SCF iter  37: F=-52343.706054 eV  dr2=4.96e-11  M=0.000 μB ∫|m|=0.000 μB
SCF converged after 37 iterations
Magnetization: 0.0000 μB (163.0000 up, 163.0000 down)
Absolute magnetization: 0.0001 μB (∫|ρ↑−ρ↓|, with the PAW one-centre terms)
E sigma→0 (E₀):  -52343.706054 eV

Our DFT code, spin-polarised r²SCAN, polymorph S39, seeded moments: parallel (some lines and columns)
Crystal: 44 atoms, lattice volume = 535.875 Å³
Starting moments: Σ|m| = 44 μB on 44 of 44 sites
SCF iter   1: F=-52289.232933 eV  dr2=7.65e1  M=0.000 μB ∫|m|=6.049 μB
SCF iter   2: F=-52301.329827 eV  dr2=4.70e1  M=2.912 μB ∫|m|=6.006 μB
SCF iter  19: F=-52343.720716 eV  dr2=1.14e-4  M=0.000 μB ∫|m|=0.078 μB
SCF iter  36: F=-52343.720899 eV  dr2=3.05e-10  M=0.000 μB ∫|m|=0.000 μB
SCF converged after 36 iterations
Magnetization: 0.0000 μB (163.0000 up, 163.0000 down)
Absolute magnetization: 0.0001 μB (∫|ρ↑−ρ↓|, with the PAW one-centre terms)
E sigma→0 (E₀):  -52343.720899 eV

Our DFT code, spin-polarised r²SCAN, polymorph S39, seeded moments: opposed 1 (some lines and columns)
Crystal: 44 atoms, lattice volume = 535.875 Å³
Starting moments: Σ|m| = 44 μB on 44 of 44 sites
SCF iter   1: F=-52294.216379 eV  dr2=6.86e1  M=0.000 μB ∫|m|=11.723 μB
SCF iter   2: F=-52325.169137 eV  dr2=2.12e1  M=-0.003 μB ∫|m|=12.096 μB
SCF iter  20: F=-52343.720637 eV  dr2=3.03e-4  M=0.000 μB ∫|m|=0.054 μB
SCF iter  39: F=-52343.720899 eV  dr2=1.71e-10  M=0.000 μB ∫|m|=0.000 μB
SCF converged after 39 iterations
Magnetization: 0.0000 μB (163.0000 up, 163.0000 down)
Absolute magnetization: 0.0001 μB (∫|ρ↑−ρ↓|, with the PAW one-centre terms)
E sigma→0 (E₀):  -52343.720899 eV

Our DFT code, spin-polarised r²SCAN, polymorph S39, seeded moments: opposed 2 (some lines and columns)
Crystal: 44 atoms, lattice volume = 535.875 Å³
Starting moments: Σ|m| = 44 μB on 44 of 44 sites
SCF iter   1: F=-52293.739734 eV  dr2=6.96e1  M=0.000 μB ∫|m|=9.388 μB
SCF iter   2: F=-52322.935455 eV  dr2=2.38e1  M=-0.000 μB ∫|m|=9.931 μB
SCF iter  20: F=-52343.720763 eV  dr2=1.67e-4  M=0.000 μB ∫|m|=0.030 μB
SCF iter  38: F=-52343.720899 eV  dr2=3.42e-11  M=0.000 μB ∫|m|=0.000 μB
SCF converged after 38 iterations
Magnetization: 0.0000 μB (163.0000 up, 163.0000 down)
Absolute magnetization: 0.0001 μB (∫|ρ↑−ρ↓|, with the PAW one-centre terms)
E sigma→0 (E₀):  -52343.720899 eV

Our DFT code, spin-polarised r²SCAN, polymorph F2 (state F2-1), seeded moments: parallel (some lines and columns)
Crystal: 44 atoms, lattice volume = 531.986 Å³
Starting moments: Σ|m| = 44 μB on 44 of 44 sites
SCF iter   1: F=-52287.547181 eV  dr2=7.84e1  M=0.000 μB ∫|m|=6.033 μB
SCF iter   2: F=-52310.425824 eV  dr2=3.79e1  M=2.000 μB ∫|m|=5.286 μB
SCF iter  18: F=-52343.668471 eV  dr2=1.39e-4  M=0.000 μB ∫|m|=0.108 μB
SCF iter  35: F=-52343.668745 eV  dr2=6.10e-9  M=0.000 μB ∫|m|=0.000 μB
SCF converged after 35 iterations
Magnetization: 0.0000 μB (163.0000 up, 163.0000 down)
Absolute magnetization: 0.0001 μB (∫|ρ↑−ρ↓|, with the PAW one-centre terms)
E sigma→0 (E₀):  -52343.668745 eV

Our DFT code, spin-polarised r²SCAN, polymorph F2 (state F2-1), seeded moments: opposed 1 (some lines and columns)
Crystal: 44 atoms, lattice volume = 531.986 Å³
Starting moments: Σ|m| = 44 μB on 44 of 44 sites
SCF iter   1: F=-52293.299160 eV  dr2=6.99e1  M=0.000 μB ∫|m|=10.679 μB
SCF iter   2: F=-52322.663273 eV  dr2=2.38e1  M=0.000 μB ∫|m|=11.768 μB
SCF iter  21: F=-52343.668721 eV  dr2=1.14e-5  M=0.000 μB ∫|m|=0.030 μB
SCF iter  40: F=-52343.668745 eV  dr2=7.59e-11  M=0.000 μB ∫|m|=0.000 μB
SCF converged after 40 iterations
Magnetization: 0.0000 μB (163.0000 up, 163.0000 down)
Absolute magnetization: 0.0002 μB (∫|ρ↑−ρ↓|, with the PAW one-centre terms)
E sigma→0 (E₀):  -52343.668745 eV

Our DFT code, spin-polarised r²SCAN, polymorph F2 (state F2-1), seeded moments: opposed 2 (some lines and columns)
Crystal: 44 atoms, lattice volume = 531.986 Å³
Starting moments: Σ|m| = 44 μB on 44 of 44 sites
SCF iter   1: F=-52292.523356 eV  dr2=7.10e1  M=0.000 μB ∫|m|=9.627 μB
SCF iter   2: F=-52321.280655 eV  dr2=2.55e1  M=0.000 μB ∫|m|=10.586 μB
SCF iter  20: F=-52343.668464 eV  dr2=1.96e-4  M=0.000 μB ∫|m|=0.080 μB
SCF iter  38: F=-52343.668745 eV  dr2=4.24e-11  M=0.000 μB ∫|m|=0.000 μB
SCF converged after 38 iterations
Magnetization: 0.0000 μB (163.0000 up, 163.0000 down)
Absolute magnetization: 0.0001 μB (∫|ρ↑−ρ↓|, with the PAW one-centre terms)
E sigma→0 (E₀):  -52343.668745 eV

Our DFT code, spin-polarised r²SCAN, polymorph S17, seeded moments: parallel (some lines and columns)
Crystal: 44 atoms, lattice volume = 535.356 Å³
Starting moments: Σ|m| = 44 μB on 44 of 44 sites
SCF iter   1: F=-52288.333830 eV  dr2=7.75e1  M=0.000 μB ∫|m|=6.034 μB
SCF iter   2: F=-52311.069660 eV  dr2=3.71e1  M=2.000 μB ∫|m|=5.278 μB
SCF iter  18: F=-52343.628994 eV  dr2=3.32e-4  M=0.000 μB ∫|m|=0.083 μB
SCF iter  34: F=-52343.629306 eV  dr2=1.38e-9  M=0.000 μB ∫|m|=0.000 μB
SCF converged after 34 iterations
Magnetization: 0.0000 μB (163.0000 up, 163.0000 down)
Absolute magnetization: 0.0001 μB (∫|ρ↑−ρ↓|, with the PAW one-centre terms)
E sigma→0 (E₀):  -52343.629306 eV

Our DFT code, spin-polarised r²SCAN, polymorph S17, seeded moments: opposed 1 (some lines and columns)
Crystal: 44 atoms, lattice volume = 535.356 Å³
Starting moments: Σ|m| = 44 μB on 44 of 44 sites
SCF iter   1: F=-52294.005304 eV  dr2=6.90e1  M=0.000 μB ∫|m|=11.056 μB
SCF iter   2: F=-52324.340704 eV  dr2=2.21e1  M=0.000 μB ∫|m|=11.898 μB
SCF iter  19: F=-52343.629014 eV  dr2=3.68e-4  M=0.000 μB ∫|m|=0.040 μB
SCF iter  37: F=-52343.629306 eV  dr2=2.01e-10  M=0.000 μB ∫|m|=0.000 μB
SCF converged after 37 iterations
Magnetization: 0.0000 μB (163.0000 up, 163.0000 down)
Absolute magnetization: 0.0001 μB (∫|ρ↑−ρ↓|, with the PAW one-centre terms)
E sigma→0 (E₀):  -52343.629306 eV

Our DFT code, spin-polarised r²SCAN, polymorph S17, seeded moments: opposed 2 (some lines and columns)
Crystal: 44 atoms, lattice volume = 535.356 Å³
Starting moments: Σ|m| = 44 μB on 44 of 44 sites
SCF iter   1: F=-52293.584970 eV  dr2=6.97e1  M=0.000 μB ∫|m|=10.124 μB
SCF iter   2: F=-52324.164650 eV  dr2=2.25e1  M=0.000 μB ∫|m|=10.817 μB
SCF iter  19: F=-52343.629070 eV  dr2=2.93e-4  M=0.000 μB ∫|m|=0.039 μB
SCF iter  37: F=-52343.629306 eV  dr2=3.26e-11  M=0.000 μB ∫|m|=0.000 μB
SCF converged after 37 iterations
Magnetization: 0.0000 μB (163.0000 up, 163.0000 down)
Absolute magnetization: 0.0001 μB (∫|ρ↑−ρ↓|, with the PAW one-centre terms)
E sigma→0 (E₀):  -52343.629306 eV

Our DFT code, spin-polarised r²SCAN, polymorph S18, seeded moments: parallel (some lines and columns)
Crystal: 44 atoms, lattice volume = 530.729 Å³
Starting moments: Σ|m| = 44 μB on 44 of 44 sites
SCF iter   1: F=-52288.091069 eV  dr2=7.76e1  M=0.000 μB ∫|m|=6.080 μB
SCF iter   2: F=-52303.949179 eV  dr2=4.47e1  M=1.959 μB ∫|m|=5.611 μB
SCF iter  21: F=-52343.660823 eV  dr2=1.23e-5  M=0.000 μB ∫|m|=0.040 μB
SCF iter  41: F=-52343.660867 eV  dr2=1.46e-10  M=0.000 μB ∫|m|=0.000 μB
SCF converged after 41 iterations
Magnetization: 0.0000 μB (163.0000 up, 163.0000 down)
Absolute magnetization: 0.0001 μB (∫|ρ↑−ρ↓|, with the PAW one-centre terms)
E sigma→0 (E₀):  -52343.660867 eV

Our DFT code, spin-polarised r²SCAN, polymorph S18, seeded moments: opposed 1 (some lines and columns)
Crystal: 44 atoms, lattice volume = 530.729 Å³
Starting moments: Σ|m| = 44 μB on 44 of 44 sites
SCF iter   1: F=-52293.201788 eV  dr2=6.96e1  M=0.000 μB ∫|m|=11.681 μB
SCF iter   2: F=-52321.352448 eV  dr2=2.52e1  M=0.000 μB ∫|m|=12.656 μB
SCF iter  20: F=-52343.660648 eV  dr2=2.34e-5  M=0.000 μB ∫|m|=0.105 μB
SCF iter  39: F=-52343.660867 eV  dr2=8.68e-11  M=0.000 μB ∫|m|=0.000 μB
SCF converged after 39 iterations
Magnetization: 0.0000 μB (163.0000 up, 163.0000 down)
Absolute magnetization: 0.0001 μB (∫|ρ↑−ρ↓|, with the PAW one-centre terms)
E sigma→0 (E₀):  -52343.660867 eV

Our DFT code, spin-polarised r²SCAN, polymorph S18, seeded moments: opposed 2 (some lines and columns)
Crystal: 44 atoms, lattice volume = 530.729 Å³
Starting moments: Σ|m| = 44 μB on 44 of 44 sites
SCF iter   1: F=-52292.307552 eV  dr2=7.10e1  M=0.000 μB ∫|m|=9.877 μB
SCF iter   2: F=-52321.224280 eV  dr2=2.56e1  M=0.000 μB ∫|m|=10.355 μB
SCF iter  20: F=-52343.660847 eV  dr2=6.58e-6  M=0.000 μB ∫|m|=0.026 μB
SCF iter  39: F=-52343.660867 eV  dr2=3.60e-11  M=0.000 μB ∫|m|=0.000 μB
SCF converged after 39 iterations
Magnetization: 0.0000 μB (163.0000 up, 163.0000 down)
Absolute magnetization: 0.0002 μB (∫|ρ↑−ρ↓|, with the PAW one-centre terms)
E sigma→0 (E₀):  -52343.660867 eV

Our DFT code, spin-polarised r²SCAN, polymorph S22 (state S21), seeded moments: parallel (some lines and columns)
Crystal: 44 atoms, lattice volume = 557.520 Å³
Starting moments: Σ|m| = 44 μB on 44 of 44 sites
SCF iter   1: F=-52290.234761 eV  dr2=7.59e1  M=0.000 μB ∫|m|=6.061 μB
SCF iter   2: F=-52311.265943 eV  dr2=3.73e1  M=1.984 μB ∫|m|=5.218 μB
SCF iter  18: F=-52343.669890 eV  dr2=3.10e-4  M=0.000 μB ∫|m|=0.079 μB
SCF iter  35: F=-52343.670167 eV  dr2=1.61e-10  M=0.000 μB ∫|m|=0.000 μB
SCF converged after 35 iterations
Magnetization: 0.0000 μB (163.0000 up, 163.0000 down)
Absolute magnetization: 0.0001 μB (∫|ρ↑−ρ↓|, with the PAW one-centre terms)
E sigma→0 (E₀):  -52343.670167 eV

Our DFT code, spin-polarised r²SCAN, polymorph S22 (state S21), seeded moments: opposed 1 (some lines and columns)
Crystal: 44 atoms, lattice volume = 557.520 Å³
Starting moments: Σ|m| = 44 μB on 44 of 44 sites
SCF iter   1: F=-52295.711024 eV  dr2=6.75e1  M=0.000 μB ∫|m|=10.880 μB
SCF iter   2: F=-52323.908593 eV  dr2=2.28e1  M=0.000 μB ∫|m|=11.832 μB
SCF iter  19: F=-52343.669687 eV  dr2=4.40e-4  M=0.000 μB ∫|m|=0.092 μB
SCF iter  36: F=-52343.670167 eV  dr2=7.77e-11  M=0.000 μB ∫|m|=0.000 μB
SCF converged after 36 iterations
Magnetization: 0.0000 μB (163.0000 up, 163.0000 down)
Absolute magnetization: 0.0000 μB (∫|ρ↑−ρ↓|, with the PAW one-centre terms)
E sigma→0 (E₀):  -52343.670167 eV

Our DFT code, spin-polarised r²SCAN, polymorph S22 (state S21), seeded moments: opposed 2 (some lines and columns)
Crystal: 44 atoms, lattice volume = 557.520 Å³
Starting moments: Σ|m| = 44 μB on 44 of 44 sites
SCF iter   1: F=-52294.491632 eV  dr2=6.92e1  M=0.000 μB ∫|m|=10.171 μB
SCF iter   2: F=-52323.174208 eV  dr2=2.39e1  M=0.000 μB ∫|m|=10.650 μB
SCF iter  19: F=-52343.669921 eV  dr2=2.63e-4  M=0.000 μB ∫|m|=0.048 μB
SCF iter  37: F=-52343.670167 eV  dr2=3.85e-11  M=0.000 μB ∫|m|=0.000 μB
SCF converged after 37 iterations
Magnetization: 0.0000 μB (163.0000 up, 163.0000 down)
Absolute magnetization: 0.0001 μB (∫|ρ↑−ρ↓|, with the PAW one-centre terms)
E sigma→0 (E₀):  -52343.670167 eV

Our DFT code, spin-polarised r²SCAN, polymorph S34, seeded moments: parallel (some lines and columns)
Crystal: 44 atoms, lattice volume = 538.799 Å³
Starting moments: Σ|m| = 44 μB on 44 of 44 sites
SCF iter   1: F=-52292.202750 eV  dr2=7.31e1  M=0.000 μB ∫|m|=6.059 μB
SCF iter   2: F=-52308.914634 eV  dr2=3.96e1  M=2.000 μB ∫|m|=5.522 μB
SCF iter  19: F=-52343.632186 eV  dr2=2.58e-4  M=0.000 μB ∫|m|=0.056 μB
SCF iter  36: F=-52343.632440 eV  dr2=4.22e-11  M=0.000 μB ∫|m|=0.000 μB
SCF converged after 36 iterations
Magnetization: 0.0000 μB (163.0000 up, 163.0000 down)
Absolute magnetization: 0.0001 μB (∫|ρ↑−ρ↓|, with the PAW one-centre terms)
E sigma→0 (E₀):  -52343.632440 eV

Our DFT code, spin-polarised r²SCAN, polymorph S34, seeded moments: opposed 1 (some lines and columns)
Crystal: 44 atoms, lattice volume = 538.799 Å³
Starting moments: Σ|m| = 44 μB on 44 of 44 sites
SCF iter   1: F=-52297.092500 eV  dr2=6.53e1  M=0.000 μB ∫|m|=11.713 μB
SCF iter   2: F=-52324.573560 eV  dr2=2.18e1  M=-0.000 μB ∫|m|=12.245 μB
SCF iter  21: F=-52343.632367 eV  dr2=3.62e-6  M=0.000 μB ∫|m|=0.059 μB
SCF iter  41: F=-52343.632440 eV  dr2=7.56e-11  M=0.000 μB ∫|m|=0.000 μB
SCF converged after 41 iterations
Magnetization: 0.0000 μB (163.0000 up, 163.0000 down)
Absolute magnetization: 0.0001 μB (∫|ρ↑−ρ↓|, with the PAW one-centre terms)
E sigma→0 (E₀):  -52343.632440 eV

Our DFT code, spin-polarised r²SCAN, polymorph S34, seeded moments: opposed 2 (some lines and columns)
Crystal: 44 atoms, lattice volume = 538.799 Å³
Starting moments: Σ|m| = 44 μB on 44 of 44 sites
SCF iter   1: F=-52297.220386 eV  dr2=6.54e1  M=0.000 μB ∫|m|=9.630 μB
SCF iter   2: F=-52322.705692 eV  dr2=2.39e1  M=-0.000 μB ∫|m|=10.554 μB
SCF iter  18: F=-52343.631001 eV  dr2=1.63e-3  M=0.000 μB ∫|m|=0.127 μB
SCF iter  35: F=-52343.632440 eV  dr2=9.66e-11  M=0.000 μB ∫|m|=0.000 μB
SCF converged after 35 iterations
Magnetization: 0.0000 μB (163.0000 up, 163.0000 down)
Absolute magnetization: 0.0001 μB (∫|ρ↑−ρ↓|, with the PAW one-centre terms)
E sigma→0 (E₀):  -52343.632440 eV

Our DFT code, spin-polarised r²SCAN, polymorph S53 (state S35), seeded moments: parallel (some lines and columns)
Crystal: 44 atoms, lattice volume = 556.149 Å³
Starting moments: Σ|m| = 44 μB on 44 of 44 sites
SCF iter   1: F=-52288.558412 eV  dr2=7.79e1  M=0.000 μB ∫|m|=6.055 μB
SCF iter   2: F=-52311.113542 eV  dr2=3.76e1  M=1.999 μB ∫|m|=5.415 μB
SCF iter  19: F=-52343.692297 eV  dr2=5.81e-4  M=0.000 μB ∫|m|=0.058 μB
SCF iter  36: F=-52343.692764 eV  dr2=1.35e-10  M=0.000 μB ∫|m|=0.000 μB
SCF converged after 36 iterations
Magnetization: 0.0000 μB (163.0000 up, 163.0000 down)
Absolute magnetization: 0.0001 μB (∫|ρ↑−ρ↓|, with the PAW one-centre terms)
E sigma→0 (E₀):  -52343.692764 eV

Our DFT code, spin-polarised r²SCAN, polymorph S53 (state S35), seeded moments: opposed 1 (some lines and columns)
Crystal: 44 atoms, lattice volume = 556.149 Å³
Starting moments: Σ|m| = 44 μB on 44 of 44 sites
SCF iter   1: F=-52293.877572 eV  dr2=6.97e1  M=0.000 μB ∫|m|=11.628 μB
SCF iter   2: F=-52323.917895 eV  dr2=2.29e1  M=0.000 μB ∫|m|=12.383 μB
SCF iter  20: F=-52343.692596 eV  dr2=2.11e-4  M=0.000 μB ∫|m|=0.033 μB
SCF iter  38: F=-52343.692764 eV  dr2=3.43e-11  M=0.000 μB ∫|m|=0.000 μB
SCF converged after 38 iterations
Magnetization: 0.0000 μB (163.0000 up, 163.0000 down)
Absolute magnetization: 0.0001 μB (∫|ρ↑−ρ↓|, with the PAW one-centre terms)
E sigma→0 (E₀):  -52343.692764 eV

Our DFT code, spin-polarised r²SCAN, polymorph S53 (state S35), seeded moments: opposed 2 (some lines and columns)
Crystal: 44 atoms, lattice volume = 556.149 Å³
Starting moments: Σ|m| = 44 μB on 44 of 44 sites
SCF iter   1: F=-52292.911301 eV  dr2=7.12e1  M=0.000 μB ∫|m|=9.621 μB
SCF iter   2: F=-52323.404275 eV  dr2=2.38e1  M=-0.000 μB ∫|m|=10.133 μB
SCF iter  19: F=-52343.692087 eV  dr2=6.98e-4  M=0.000 μB ∫|m|=0.099 μB
SCF iter  37: F=-52343.692764 eV  dr2=8.30e-11  M=0.000 μB ∫|m|=0.000 μB
SCF converged after 37 iterations
Magnetization: 0.0000 μB (163.0000 up, 163.0000 down)
Absolute magnetization: 0.0001 μB (∫|ρ↑−ρ↓|, with the PAW one-centre terms)
E sigma→0 (E₀):  -52343.692764 eV
